# Thermodynamic integration for F1-1: Na15TaVSbO15

Its self-consistent runs, the preliminary ones and those for corrections included. Energies and band edges depend on the cutoff and k-points, and different programs and functionals share no zero
| Program | Functional | Cutoff (eV) | Cell | Å³/atom | k-points | Energy (eV) | Pressure (GPa) | Largest force (eV/Å) |
| --- | --- | --- | --- | --- | --- | --- | --- | --- |
| VASP | r2scan+rvv10 | 600 | Na15Ta1V1Sb1O15 | 13.297 | 10 | −294.90574 | 0.135 | 0.0463 |
| VASP | r2scan+rvv10 | 600 | Na30Ta2V2Sb2O30 | 14.293 | 4 | −568.60995 | −0.108 | 6.8815 |
| VASP | r2scan+rvv10 | 600 | Na30Ta2V2Sb2O30 | 14.340 | 6 | −572.19542 | −0.132 | 4.8623 |
| VASP | r2scan+rvv10 | 600 | Na30Ta2V2Sb2O30 | 15.519 | 4 | −556.38692 | −2.719 | 5.4194 |
| VASP | r2scan+rvv10 | 600 | Na30Ta2V2Sb2O30 | 13.329 | 4 | −586.49029 | −1.115 | 2.4829 |
| VASP | r2scan+rvv10 | 600 | Na30Ta2V2Sb2O30 | 16.391 | 6 | −559.95203 | −2.721 | 9.0449 |
| VASP | r2scan+rvv10 | 600 | Na30Ta2V2Sb2O30 | 15.619 | 4 | −563.43867 | −2.323 | 5.9945 |
| VASP | r2scan+rvv10 | 600 | Na30Ta2V2Sb2O30 | 14.456 | 4 | −577.32263 | −3.026 | 4.3404 |
| VASP | r2scan+rvv10 | 600 | Na30Ta2V2Sb2O30 | 14.041 | 6 | −581.38938 | 0.081 | 4.0949 |
| VASP | r2scan+rvv10 | 600 | Na30Ta2V2Sb2O30 | 15.433 | 4 | −560.43565 | −0.957 | 11.0394 |
| VASP | r2scan+rvv10 | 600 | Na30Ta2V2Sb2O30 | 14.224 | 4 | −581.43691 | −2.093 | 4.2409 |
| VASP | r2scan+rvv10 | 600 | Na30Ta2V2Sb2O30 | 13.614 | 6 | −585.98305 | −1.282 | 3.6715 |
| VASP | r2scan+rvv10 | 600 | Na30Ta2V2Sb2O30 | 13.422 | 4 | −583.90196 | 0.462 | 5.2994 |
| VASP | r2scan+rvv10 | 600 | Na30Ta2V2Sb2O30 | 15.672 | 4 | −552.29656 | −1.062 | 9.9560 |
